# A search for the whole electrode reaction for S1289: KRbTlV3Cl9

Its self-consistent runs, the preliminary ones and those for corrections included. Energies and band edges depend on the cutoff and k-points, and different programs and functionals share no zero
| Program | Functional | Cutoff (eV) | Cell | Å³/atom | k-points | Energy (eV) | Pressure (GPa) | Largest force (eV/Å) |
| --- | --- | --- | --- | --- | --- | --- | --- | --- |
| VASP | r2scan+rvv10 (spin) | 500 | K4V4Cl12 | 24.058 | 6 | −204.39058 |  | 0.0590 |
| VASP | r2scan+rvv10 (spin) | 600 | K4V4Cl12 | 23.016 | 5 | −204.56524 | 0.016 | 0.0013 |
| VASP | r2scan+rvv10 | 500 | K4V4Cl12 | 23.016 | 6 | −195.14836 |  | 1.2674 |
| VASP | r2scan+rvv10 (spin) | 500 | K4V4Cl12 | 23.016 | 6 | −204.47406 |  | 0.0079 |
| VASP | r2scan+rvv10 (spin) | 500 | K4V4Cl12 | 23.016 | 6 | −204.52095 |  | 0.1780 |
| VASP | r2scan+rvv10 (spin) | 500 | K4V4Cl12 | 23.016 | 6 | −204.47384 |  | 0.0045 |
| VASP | r2scan+rvv10 (spin) | 500 | K8V8Cl24 | 23.016 | 6 | −409.00773 |  | 0.1019 |
| VASP | r2scan+rvv10 (spin) | 500 | K4V4Cl12 | 23.016 | 8 | −204.47427 |  | 0.0088 |
| VASP | r2scan+rvv10 (spin) | 600 | K4V4Cl12 | 23.016 | 16 | −204.61325 | −0.016 | 0.1764 |
| VASP | r2scan+rvv10 (spin) | 500 | Rb2V2Cl6 | 27.621 | 6 | −117.65995 |  | 0.0023 |
| VASP | r2scan+rvv10 (spin) | 600 | Rb2V2Cl6 | 25.512 | 6 | −117.80917 | −0.013 | 0.0022 |
| VASP | r2scan+rvv10 | 500 | Rb2V2Cl6 | 25.512 | 6 | −113.56335 |  | 0.3745 |
| VASP | r2scan+rvv10 (spin) | 500 | Rb2V2Cl6 | 25.512 | 6 | −117.76266 |  | 0.0108 |
| VASP | r2scan+rvv10 (spin) | 500 | Rb2V2Cl6 | 25.512 | 6 | −118.05392 |  | 0.0095 |
| VASP | r2scan+rvv10 (spin) | 500 | Rb4V4Cl12 | 25.512 | 12 | −235.84569 |  | 0.5709 |
| VASP | r2scan+rvv10 (spin) | 500 | Rb2V2Cl6 | 25.512 | 12 | −117.76364 |  | 0.0109 |
| VASP | r2scan+rvv10 (spin) | 600 | Rb2V2Cl6 | 24.836 | 6 | −118.15012 | 0.018 | 0.0004 |
| VASP | r2scan+rvv10 (spin) | 500 | V2Tl2Cl6 | 25.691 | 6 | −186.52547 |  | 0.0070 |
| VASP | r2scan+rvv10 (spin) | 600 | V2Tl2Cl6 | 24.633 | 6 | −186.61075 | 0.014 | 0.0004 |
| VASP | r2scan+rvv10 | 500 | V2Tl2Cl6 | 24.633 | 6 | −182.46706 |  | 0.4292 |
| VASP | r2scan+rvv10 (spin) | 500 | V2Tl2Cl6 | 24.633 | 6 | −186.56206 |  | 0.0100 |
| VASP | r2scan+rvv10 (spin) | 500 | V2Tl2Cl6 | 24.633 | 6 | −186.85141 |  | 0.0097 |
| VASP | r2scan+rvv10 (spin) | 500 | V4Tl4Cl12 | 24.633 | 12 | −373.43407 |  | 0.5833 |
| VASP | r2scan+rvv10 (spin) | 500 | V2Tl2Cl6 | 24.633 | 12 | −186.55974 |  | 0.0125 |
| VASP | r2scan+rvv10 (spin) | 600 | V2Tl2Cl6 | 24.057 | 6 | −186.94861 | −0.001 | 0.0023 |
| VASP | r2scan+rvv10 (spin) | 600 | V2Tl2Cl6 | 24.057 | 15 | −186.94676 | 0.090 | 0.0002 |
| VASP | r2scan+rvv10 (spin) | 500 | Li1Cl1 | 16.998 | 10 | −14.03082 |  | 0.0000 |
| VASP | r2scan+rvv10 | 600 | Li1Cl1 | 16.451 | 10 | −14.03993 | −0.006 | 0.0000 |
| VASP | r2scan+rvv10 | 600 | Li1Cl1 | 16.451 | 35 | −14.04104 | 0.012 | 0.0000 |
| VASP | r2scan+rvv10 (spin) | 500 | Li26Tl6 | 18.381 | 3 | −428.03733 |  | 0.1076 |
| VASP | r2scan+rvv10 | 600 | Li26Tl6 | 18.016 | 3 | −428.42109 | 0.024 | 0.0071 |
| VASP | r2scan+rvv10 | 600 | Li26Tl6 | 18.016 | 10 | −428.09430 | −0.121 | 0.0305 |
| VASP | r2scan+rvv10 (spin) | 500 | Rb8Li4Cl12 | 29.450 | 4 | −265.24712 |  | 0.0416 |
| VASP | r2scan+rvv10 | 600 | Rb8Li4Cl12 | 28.543 | 3 | −265.32917 | 0.001 | 0.0144 |
| VASP | r2scan+rvv10 | 600 | Rb8Li4Cl12 | 28.543 | 14 | −265.33374 | 0.026 | 0.0147 |
| VASP | r2scan+rvv10 (spin) | 500 | V1 | 13.264 | 20 | −15.78391 |  | 0.0000 |
| VASP | r2scan+rvv10 (spin) | 600 | V1 | 13.171 | 56 | −15.80144 | 0.164 | 0.0000 |
| VASP | r2scan+rvv10 (spin) | 600 | V1 | 13.171 | 56 | −15.80144 | 0.166 | 0.0000 |
| VASP | r2scan+rvv10 (spin) | 500 | V1 | 13.171 | 120 | −15.79178 |  | 0.0000 |
| VASP | r2scan+rvv10 | 500 | V1 | 13.171 | 120 | −15.79178 |  | 0.0000 |
| VASP | r2scan+rvv10 (spin) | 500 | V2 | 13.171 | 70 | −31.56996 |  | 0.0000 |
| VASP | r2scan+rvv10 | 500 | V1 | 13.171 | 125 | −15.78617 |  | 0.0000 |
| VASP | r2scan+rvv10 (spin) | 500 | V2 | 13.171 | 333 | −31.57488 |  | 0.0000 |
| VASP | r2scan+rvv10 | 500 | V1 | 13.171 | 145 | −15.78752 |  | 0.0000 |
| VASP | r2scan+rvv10 | 600 | V1 | 13.171 | 286 | −15.80211 | −0.008 | 0.0000 |
| VASP | r2scan+rvv10 (spin) | 500 | Li3Tl1 | 18.099 | 8 | −65.79491 |  | 0.0000 |
| VASP | r2scan+rvv10 (spin) | 600 | Li3Tl1 | 18.146 | 10 | −65.77781 | −0.000 | 0.0000 |
| VASP | r2scan+rvv10 (spin) | 600 | Li3Tl1 | 18.147 | 10 | −65.77781 | −0.007 | 0.0000 |
| VASP | r2scan+rvv10 | 600 | Li3Tl1 | 18.146 | 72 | −65.81104 | −0.150 | 0.0000 |
| VASP | r2scan+rvv10 (spin) | 500 | Rb2Li2Cl4 | 26.829 | 10 | −80.35266 |  | 0.0052 |
| VASP | r2scan+rvv10 | 600 | Rb2Li2Cl4 | 26.085 | 10 | −80.37806 | 0.016 | 0.0108 |
| VASP | r2scan+rvv10 | 600 | Rb2Li2Cl4 | 26.085 | 28 | −80.37831 | 0.033 | 0.0283 |
